# A search for the easiest hydrolysis for F1-1: Na4SrTe2F2

Its self-consistent runs, the preliminary ones and those for corrections included. Energies and band edges depend on the cutoff and k-points, and different programs and functionals share no zero
| Program | Functional | Cutoff (eV) | Cell | Å³/atom | k-points | Energy (eV) | Pressure (GPa) | Largest force (eV/Å) |
| --- | --- | --- | --- | --- | --- | --- | --- | --- |
| VASP | r2scan+rvv10 (spin) | 500 | Sr1F2 | 16.284 | 10 | −38.01568 |  | 0.0000 |
| VASP | r2scan+rvv10 | 600 | Sr1F2 | 15.960 | 8 | −38.01176 | 0.040 | 0.0000 |
| VASP | r2scan+rvv10 | 600 | Sr1F2 | 15.960 | 22 | −38.01267 | 0.046 | 0.0000 |
| VASP | r2scan+rvv10 (spin) | 500 | Sr1Te1 | 37.792 | 8 | −48.85987 |  | 0.0000 |
| VASP | r2scan+rvv10 | 600 | Sr1Te1 | 37.225 | 8 | −48.86227 | −0.003 | 0.0000 |
| VASP | r2scan+rvv10 | 600 | Sr1Te1 | 37.225 | 20 | −48.87360 | −0.071 | 0.0000 |
| VASP | r2scan+rvv10 (spin) | 500 | Na3Te1F1 | 20.095 | 8 | −47.29690 |  | 0.0000 |
| VASP | r2scan+rvv10 | 600 | Na3Te1F1 | 19.891 | 6 | −47.28407 | −0.008 | 0.0000 |
| VASP | r2scan+rvv10 | 600 | Na3Te1F1 | 19.891 | 19 | −47.29899 | 0.017 | 0.0000 |
| VASP | r2scan+rvv10 | 600 | O1H2 | 650.000 | 1 | −15.06426 | −0.002 | 0.0012 |
| VASP | r2scan+rvv10 | 600 | O1H2 | 650.000 | 1 | −15.06427 | −0.002 | 0.0012 |
| VASP | r2scan+rvv10 | 600 | F1H1 | 975.000 | 1 | −9.02222 | 0.001 | 0.0006 |
| VASP | r2scan+rvv10 | 600 | F1H1 | 975.000 | 1 | −9.02222 | 0.001 | 0.0008 |
| VASP | r2scan+rvv10 (spin) | 500 | Na2Te1 | 31.950 | 8 | −35.13751 |  | 0.0000 |
| VASP | r2scan+rvv10 | 600 | Na2Te1 | 31.648 | 4 | −35.10225 | −0.007 | 0.0000 |
| VASP | r2scan+rvv10 | 600 | Na2Te1 | 31.648 | 16 | −35.14547 | −0.074 | 0.0000 |
| VASP | r2scan+rvv10 (spin) | 500 | Na1H1F2 | 11.593 | 16 | −21.98313 |  | 0.1042 |
| VASP | r2scan+rvv10 | 600 | Na1H1F2 | 11.304 | 16 | −21.98053 | 0.001 | 0.0003 |
| VASP | r2scan+rvv10 | 600 | Na1H1F2 | 11.304 | 58 | −21.98195 | 0.134 | 0.0005 |
| VASP | r2scan+rvv10 (spin) | 500 | Sr4H8O8 | 11.657 | 10 | −191.72966 |  | 0.1626 |
| VASP | r2scan+rvv10 | 600 | Sr4H8O8 | 11.384 | 6 | −191.81208 | 0.023 | 0.0250 |
| VASP | r2scan+rvv10 | 600 | Sr4H8O8 | 11.384 | 28 | −191.81342 | −0.084 | 0.0250 |
